# Thermal expansion and heat capacity: NaB4SbF16, polymorph S870

The nominal charges in NaB4SbF16 are Na +1, B +3, Sb +3 and F -1.

Thermal expansion and heat capacity of polymorph S870, from harmonic phonons in the learned potential
| T (K) | Heat capacity at a fixed cell (J/(K mol of atoms)) | Vibrational entropy (J/(K mol of atoms)) |
| --- | --- | --- |
| 50 | 7.05 | 5.11 |
| 100 | 11.04 | 11.42 |
| 150 | 13.31 | 16.35 |
| 200 | 15.09 | 20.43 |
| 250 | 16.53 | 23.96 |
| 300 | 17.70 | 27.08 |
| 350 | 18.67 | 29.88 |
| 400 | 19.48 | 32.43 |
| 450 | 20.16 | 34.77 |
| 500 | 20.73 | 36.92 |
| 600 | 21.63 | 40.78 |
| 700 | 22.29 | 44.17 |
| 800 | 22.77 | 47.18 |
| 900 | 23.14 | 49.88 |
| 1000 | 23.42 | 52.34 |

Limits and warnings
Polymorph S870's thermal expansion couldn't be calculated. To first order, warming to 300 K would strain it by 3.4% in the mean and 22.6% along one direction, and that theory is used only up to 1.7% and 3%. On the 14×14×4 mesh that gives the expansion, which can miss softer modes between its points, its lowest interpolated branch reaches 0.55i THz, and so soft a branch can make the strains from warming far too large.
For these phonons DFT's structure of S870 was relaxed afresh in the learned potential, which changed it by 5.3% in volume and up to 0.14 Å in an atom's place. The phonons are those of the result, which can differ from the search's structure too.
With the force constants interpolated between the supercell's own wave vectors, S870 has imaginary modes down to 0.65i THz, which are left out of any sum that meets them. At q = (−1/2, 0, −1/2) in the conventional cell's reciprocal axes, interpolation gives 0.42i THz, and a supercell that holds that wave vector gives 0.41i THz. So the structure may distort when cold, and values that hang on the lowest modes are unsure.
In S870 43% of the rms force at 100 K isn't harmonic, so its values at that temperature and above are rough.
No separate long-range electric term is added to the phonons, so the splitting of longitudinal from transverse optical modes is missing at Γ and rough near it.
Values above room temperature assume that the phase survives.

Wall time and hardware
The relaxation and the phonons at rest, under strain and at each volume, with their tests, in the learned potential, for S870 (22 atoms in the cell): 84 s on one H100 and 20 CPU cores, both shared with up to five other calculations.

Further known sources of error: the form of the fit or interpolation.
